# The study of a defect in HSE06 for S2: MgCu2Se3O8

Its self-consistent runs, the preliminary ones and those for corrections included. Energies and band edges depend on the cutoff and k-points, and different programs and functionals share no zero. A gap that is reported also takes in k-points off these meshes
| Program | Functional | Cutoff (eV) | Cell | Å³/atom | k-points | Energy (eV) | Band edges on its mesh (eV) | Pressure (GPa) | Largest force (eV/Å) |
| --- | --- | --- | --- | --- | --- | --- | --- | --- | --- |
| Our DFT code | r2scan+rvv10 | 500 | Cu8Mg4Se12O32 | 13.459 | 8 | −144627.65893 | 7.7799 9.7761 | −0.298 | 0.1853 |
| Our DFT code | r2scan+rvv10 | 500 | Cu8Mg4Se12O32 | 13.484 | 8 | −144627.66750 | 7.7533 9.7841 | −0.004 | 0.0065 |
| Our DFT code | r2scan+rvv10 | 500 | Cu8Mg4Se12O32 | 13.484 | 31 | −144627.66758 | 7.7612 9.7679 | −0.004 | 0.0065 |
| Our DFT code | r2scan (the frozen core as stored) | 500 | Cu8Mg4Se12O32 | 13.484 | 8 | −144662.46525 | 7.7749 9.8099 | 1.030 | 0.0850 |
| Our DFT code | r2scan (the frozen core as stored) | 500 | Cu8Mg4Se12O32 | 13.484 | 31 | −144662.46532 | 7.7825 9.7961 | 1.030 | 0.0850 |
| Our DFT code | r2scan (the frozen core as stored) | 500 | Cu8Mg4Se12O32 | 13.484 | 31 | −144662.46532 | 7.7825 9.7961 |  |  |
| Our DFT code | hse06 (the frozen core as stored) | 500 | Cu8Mg4Se12O32 | 13.484 | 4 | −144459.45519 | 6.9452 10.1497 |  |  |
| Our DFT code | r2scan (the frozen core as stored) | 500 | Cu8Mg4Se12O32 | 13.484 | 18 | −144662.46536 | 7.7808 9.7917 | 1.030 | 0.0850 |
| VASP | r2scan | 420 | Cu8Mg4Se12O32 | 13.484 | 18 | −525.15742 |  | −0.586 | 0.2740 |
| VASP | r2scan+rvv10 | 420 | Cu8Mg4Se12O32 | 13.484 | 18 | −514.41352 |  | −1.553 | 0.3504 |
| Our DFT code | r2scan | 500 | Cu8Mg4Se12O32 | 13.484 | 8 | −144662.40064 | 7.7763 9.8128 | 1.070 | 0.0752 |
| Our DFT code | r2scan | 500 | Cu8Mg4Se12O32 | 13.484 | 31 | −144662.40072 | 7.7839 9.7990 | 1.070 | 0.0752 |
| Our DFT code | r2scan | 500 | Cu8Mg4Se12O32 | 13.484 | 8 | −144662.40064 | 7.7763 9.8128 |  |  |
| Our DFT code | r2scan | 500 | Cu8Mg4Se12O32 | 13.484 | 13 | −144662.40071 | 7.7815 9.7937 |  |  |

Its other runs
| Program | Run | Functional | Cutoff or basis | Atoms | k-mesh | Charge | Energy (eV) | Levels round the gap (eV) |
| --- | --- | --- | --- | --- | --- | --- | --- | --- |
| VASP | supercell | pbesol | 300 eV | 112 | one point |  | −616.11208 | 3.699 3.719 5.470 5.530 |
| VASP | supercell | pbesol | 300 eV | 111 | one point | -1 | −608.21395 | 3.591 3.782 5.345 5.405 |
| VASP | supercell | pbesol | 300 eV | 111 | one point | -1 | −608.21545 | 3.584 3.785 5.340 5.400 |
| VASP | supercell | pbesol | 300 eV | 111 | one point | -1 | −608.03427 | 3.602 4.053 5.363 5.402 |
| VASP | supercell | pbesol | 300 eV | 111 | one point | -1 | −608.03565 | 3.615 4.039 5.367 5.402 |
| VASP | supercell | pbesol | 300 eV | 111 | one point | -1 | −607.80683 | 3.710 3.946 5.352 5.407 |
| VASP | supercell | pbesol | 300 eV | 111 | one point | -1 | −608.03264 | 3.609 4.052 5.358 5.401 |
| VASP | supercell | pbesol | 300 eV | 111 | one point | -1 | −607.84377 | 3.677 3.755 5.353 5.406 |
| VASP | supercell | pbesol | 300 eV | 111 | one point | -1 | −608.21583 | 3.581 3.780 5.340 5.399 |
| VASP | supercell | pbesol | 300 eV | 111 | one point | -1 | −607.80318 | 3.706 3.943 5.354 5.408 |
| VASP | supercell | pbesol | 300 eV | 111 | one point | +1 | −615.16119 | 3.285 3.307 3.317 5.379 |
| VASP | supercell | pbesol | 300 eV | 111 | one point | +1 | −611.38342 | 3.468 3.526 3.565 5.237 |
| VASP | supercell | pbesol | 300 eV | 111 | one point |  | −611.81089 | 3.391 3.429 5.364 5.424; 3.472 3.492 3.514 5.367 |
| VASP | supercell | pbesol | 300 eV | 111 | one point |  | −611.80956 | 3.389 3.420 5.364 5.426; 3.469 3.488 3.512 5.367 |
| VASP | supercell | r2scan+rvv10 | 420 eV | 112 | one point |  | −1028.95304 | 3.393 3.405 5.459 5.498 |
| VASP | supercell | r2scan+rvv10 | 420 eV | 111 | one point | -1 | −1014.92585 | 3.273 3.484 5.319 5.365 |
| VASP | supercell | r2scan+rvv10 | 420 eV | 111 | one point | +1 | −1021.21862 | 2.947 2.968 2.979 5.366 |
| VASP | supercell | r2scan+rvv10 | 420 eV | 111 | one point |  | −1018.24615 | 3.065 3.121 5.339 5.385; 3.202 3.216 3.247 5.342 |
